# A pull to the peak of the stress for S1: Ta3Al5Te12N2

Its self-consistent runs, the preliminary ones and those for corrections included. Energies and band edges depend on the cutoff and k-points, and different programs and functionals share no zero. A gap that is reported also takes in k-points off these meshes
| Program | Functional | Cutoff (eV) | Cell | Å³/atom | k-points | Energy (eV) | Band edges on its mesh (eV) | Pressure (GPa) | Largest force (eV/Å) |
| --- | --- | --- | --- | --- | --- | --- | --- | --- | --- |
| Our DFT code | r2scan+rvv10 | 500 | Al10Ta6N4Te24 | 29.704 | 10 | −234438.26074 | 7.0880 7.2900 | 0.006 | 0.0100 |
| Our DFT code | r2scan+rvv10 | 500 | Al10Ta6N4Te24 | 29.704 | 20 | −234438.26270 | 7.0967 7.2911 | 0.006 | 0.0130 |
| Our DFT code | r2scan+rvv10 | 500 | Al10Ta6N4Te24 | 29.704 | 19 | −234438.26212 | 7.0917 7.2905 | 0.006 | 0.0107 |
| Our DFT code | r2scan+rvv10 | 500 | Al10Ta6N4Te24 | 29.833 | 16 | −234438.24963 | 7.0486 7.2242 | 0.060 | 0.0016 |
| Our DFT code | r2scan+rvv10 | 500 | Al10Ta6N4Te24 | 30.132 | 16 | −234438.23405 | 6.9249 7.1135 | −0.277 | 0.0021 |
| Our DFT code | r2scan+rvv10 | 500 | Al10Ta6N4Te24 | 30.132 | 16 | −234438.23450 | 6.9083 7.0798 | −0.232 | 0.0005 |
| Our DFT code | r2scan+rvv10 | 500 | Al10Ta6N4Te24 | 29.832 | 16 | −234438.23325 | 7.0385 7.2236 | 0.095 | 0.0017 |
| Our DFT code | r2scan+rvv10 | 500 | Al10Ta6N4Te24 | 29.832 | 16 | −234438.24746 | 7.0400 7.2431 | 0.100 | 0.0009 |
| Our DFT code | r2scan+rvv10 | 500 | Al10Ta6N4Te24 | 29.832 | 16 | −234438.24435 | 7.0538 7.2296 | 0.027 | 0.0019 |
| Our DFT code | r2scan+rvv10 | 500 | Al10Ta6N4Te24 | 29.968 | 16 | −234438.25346 | 6.9842 7.1737 | −0.066 | 0.0018 |
| Our DFT code | r2scan+rvv10 | 500 | Al10Ta6N4Te24 | 30.755 | 16 | −234438.15296 | 6.6749 6.8361 | −0.192 | 0.0007 |
| Our DFT code | r2scan+rvv10 | 500 | Al10Ta6N4Te24 | 30.770 | 16 | −234438.15326 | 6.6661 6.8325 | −0.198 | 0.0015 |
| Our DFT code | r2scan+rvv10 | 500 | Al10Ta6N4Te24 | 31.823 | 16 | −234437.91676 | 6.2970 6.4042 | −0.229 | 0.0013 |
| Our DFT code | r2scan+rvv10 | 500 | Al10Ta6N4Te24 | 31.887 | 16 | −234437.91861 | 6.2667 6.3808 | −0.274 | 0.0015 |
| Our DFT code | r2scan+rvv10 | 500 | Al10Ta6N4Te24 | 31.897 | 16 | −234437.91898 | 6.2616 6.3758 | −0.280 | 0.0016 |
| Our DFT code | r2scan+rvv10 | 500 | Al10Ta6N4Te24 | 31.895 | 16 | −234437.91940 | 6.2611 6.3732 | −0.279 | 0.0014 |
| Our DFT code | r2scan+rvv10 | 500 | Al10Ta6N4Te24 | 31.885 | 16 | −234437.91952 | 6.2649 6.3755 | −0.271 | 0.0008 |
| Our DFT code | r2scan+rvv10 | 500 | Al10Ta6N4Te24 | 32.979 | 16 | −234437.67286 | 6.0421 6.1648 | −0.254 | 0.0013 |
| Our DFT code | r2scan+rvv10 | 500 | Al10Ta6N4Te24 | 32.897 | 16 | −234437.69253 | 6.0519 6.2043 | −0.292 | 0.0013 |
| Our DFT code | r2scan+rvv10 | 500 | Al10Ta6N4Te24 | 32.767 | 16 | −234437.71154 | 6.0849 6.2590 | −0.329 | 0.0018 |
| Our DFT code | r2scan+rvv10 | 500 | Al10Ta6N4Te24 | 32.567 | 16 | −234437.73398 | 6.1480 6.3325 | −0.338 | 0.0016 |
| Our DFT code | r2scan+rvv10 | 500 | Al10Ta6N4Te24 | 32.368 | 16 | −234437.76159 | 6.2263 6.3939 | −0.292 | 0.0011 |
| Our DFT code | r2scan+rvv10 | 500 | Al10Ta6N4Te24 | 32.018 | 16 | −234437.80600 | 6.3827 6.4779 | −0.237 | 0.0006 |
| Our DFT code | r2scan+rvv10 | 500 | Al10Ta6N4Te24 | 32.018 | 37 | −234437.80968 | 6.3873 6.4570 | −0.243 | 0.0012 |
| Our DFT code | r2scan+rvv10 | 500 | Al10Ta6N4Te24 | 31.893 | 37 | −234437.86046 | 6.2301 6.4208 | −0.219 | 0.0022 |
| Our DFT code | r2scan+rvv10 | 500 | Al10Ta6N4Te24 | 31.634 | 16 | −234437.87829 | 6.3060 6.5212 | −0.075 | 0.0012 |
| Our DFT code | r2scan+rvv10 | 500 | Al10Ta6N4Te24 | 31.700 | 16 | −234437.90102 | 6.2909 6.5101 | −0.239 | 0.0024 |
| Our DFT code | r2scan+rvv10 | 500 | Al10Ta6N4Te24 | 31.694 | 16 | −234437.90216 | 6.2960 6.5167 | −0.253 | 0.0022 |
| Our DFT code | r2scan+rvv10 | 500 | Al10Ta6N4Te24 | 31.330 | 16 | −234438.04460 | 6.4565 6.5996 | −0.247 | 0.0018 |
| Our DFT code | r2scan+rvv10 | 500 | Al10Ta6N4Te24 | 31.324 | 16 | −234438.04459 | 6.4607 6.6020 | −0.244 | 0.0011 |
| Our DFT code | r2scan+rvv10 | 500 | Al10Ta6N4Te24 | 31.925 | 16 | −234437.82278 | 6.2260 6.3985 | 0.005 | 0.0019 |
| Our DFT code | r2scan+rvv10 | 500 | Al10Ta6N4Te24 | 31.829 | 16 | −234437.89407 | 6.2783 6.4370 | −0.182 | 0.0013 |
| Our DFT code | r2scan+rvv10 | 500 | Al10Ta6N4Te24 | 31.646 | 16 | −234437.93842 | 6.3496 6.5244 | −0.302 | 0.0013 |
| Our DFT code | r2scan+rvv10 | 500 | Al10Ta6N4Te24 | 31.551 | 16 | −234437.96192 | 6.3662 6.5779 | −0.341 | 0.0015 |
| Our DFT code | r2scan+rvv10 | 500 | Al10Ta6N4Te24 | 31.267 | 16 | −234438.00242 | 6.4615 6.6934 | −0.291 | 0.0005 |
| Our DFT code | r2scan+rvv10 | 500 | Al10Ta6N4Te24 | 31.340 | 16 | −234438.00035 | 6.4333 6.6633 | −0.268 | 0.0020 |
| Our DFT code | r2scan+rvv10 | 500 | Al10Ta6N4Te24 | 31.216 | 16 | −234438.00606 | 6.4827 6.7100 | −0.202 | 0.0017 |
| Our DFT code | r2scan+rvv10 | 500 | Al10Ta6N4Te24 | 31.190 | 16 | −234438.00705 | 6.4931 6.7199 | −0.194 | 0.0016 |
| Our DFT code | r2scan+rvv10 | 500 | Al10Ta6N4Te24 | 31.605 | 16 | −234437.98334 | 6.3601 6.4876 | −0.260 | 0.0015 |
| Our DFT code | r2scan+rvv10 | 500 | Al10Ta6N4Te24 | 32.164 | 16 | −234437.85426 | 6.1749 6.2657 | −0.280 | 0.0014 |
| Our DFT code | r2scan+rvv10 | 500 | Al10Ta6N4Te24 | 32.164 | 37 | −234437.85729 | 6.1918 6.2622 | −0.277 | 0.0016 |
| Our DFT code | r2scan+rvv10 | 500 | Al10Ta6N4Te24 | 32.145 | 37 | −234437.85814 | 6.2024 6.2642 | −0.268 | 0.0009 |
| Our DFT code | r2scan+rvv10 | 500 | Al10Ta6N4Te24 | 32.130 | 37 | −234437.85900 | 6.2101 6.2656 | −0.263 | 0.0009 |
| Our DFT code | r2scan+rvv10 | 500 | Al10Ta6N4Te24 | 32.107 | 37 | −234437.86079 | 6.2208 6.2703 | −0.258 | 0.0019 |
| Our DFT code | r2scan+rvv10 | 500 | Al10Ta6N4Te24 | 32.024 | 37 | −234437.87330 | 6.3971 6.4468 | −0.247 | 0.0015 |
| Our DFT code | r2scan+rvv10 | 500 | Al10Ta6N4Te24 | 31.912 | 37 | −234437.89157 | 6.4286 6.5144 | −0.311 | 0.0012 |
| Our DFT code | r2scan+rvv10 | 500 | Al10Ta6N4Te24 | 31.729 | 37 | −234437.90876 | 6.4888 6.5980 | −0.349 | 0.0010 |
| Our DFT code | r2scan+rvv10 | 500 | Al10Ta6N4Te24 | 31.712 | 16 | −234437.90832 | 6.4910 6.6057 | −0.259 | 0.0014 |
| Our DFT code | r2scan+rvv10 | 500 | Al10Ta6N4Te24 | 31.493 | 16 | −234437.92720 | 6.5831 6.6641 | −0.162 | 0.0012 |
| Our DFT code | r2scan+rvv10 | 500 | Al10Ta6N4Te24 | 31.493 | 37 | −234437.93113 | 6.5906 6.6364 | −0.167 | 0.0009 |
| Our DFT code | r2scan+rvv10 | 500 | Al10Ta6N4Te24 | 31.107 | 37 | −234437.98242 | 6.5410 6.7189 | −0.175 | 0.0016 |
| Our DFT code | r2scan+rvv10 | 500 | Al10Ta6N4Te24 | 30.678 | 16 | −234437.99127 | 6.6963 6.9054 | −0.034 | 0.0015 |
| Our DFT code | r2scan+rvv10 | 500 | Al10Ta6N4Te24 | 30.760 | 16 | −234438.03799 | 6.6603 6.8828 | 0.053 | 0.0023 |
| Our DFT code | r2scan+rvv10 | 500 | Al10Ta6N4Te24 | 30.900 | 16 | −234438.04447 | 6.6076 6.8316 | −0.093 | 0.0009 |
